# A comparison of methods: KEr3Te3Br18Cl4

The nominal charges in KEr3Te3Br18Cl4 are K +1, Er +3, Te +4, Br -1 and Cl -1.

VASP's OUTCAR for polymorph F1, relaxed in r2SCAN+D3(BJ)
  FREE ENERGIE OF THE ION-ELECTRON SYSTEM (eV)
  ---------------------------------------------------
  free  energy   TOTEN  =      -980.23647962 eV
  energy  without entropy=     -980.23647962  energy(sigma->0) =     -980.23647962
 Edisp (eV)   -6.26031
  in kB       0.19631     0.27797     0.25767     0.00000     0.00000    -0.01416
  external pressure =        0.24 kB  Pullay stress =        0.00 kB
 VOLUME and BASIS-vectors are now :
 -----------------------------------------------------------------------------
  energy-cutoff  :      600.00
  volume of cell :     1970.14
      direct lattice vectors                 reciprocal lattice vectors
    -6.840049671  0.000000000  0.000530979    -0.146199921 -0.030027383 -0.027729647
    -3.420024835 16.651467498  0.000265489    -0.000000000  0.060054767 -0.000000000
     3.280876837 -0.000000000-17.297873956    -0.000004488  0.000000000 -0.057811424
  length of vectors
     6.840049692 16.999057027 17.606265823     0.151805777  0.060054767  0.057811424

VASP's OUTCAR for polymorph F1, relaxed in r2SCAN+D4
  FREE ENERGIE OF THE ION-ELECTRON SYSTEM (eV)
  ---------------------------------------------------
  free  energy   TOTEN  =      -978.83978320 eV
  energy  without entropy=     -978.83978320  energy(sigma->0) =     -978.83978320
  Edisp (eV):   -4.75960
  in kB      -0.19134     0.07694    -0.14626     0.00000     0.00000    -0.01831
  external pressure =       -0.09 kB  Pullay stress =        0.00 kB
 VOLUME and BASIS-vectors are now :
 -----------------------------------------------------------------------------
  energy-cutoff  :      600.00
  volume of cell :     2005.74
      direct lattice vectors                 reciprocal lattice vectors
    -6.864725651  0.000000000 -0.002862278    -0.145660761 -0.029723931 -0.027542900
    -3.432362826 16.821462864 -0.001431139     0.000000000  0.059447862 -0.000000000
     3.284124652 -0.000000000-17.368109537     0.000024005  0.000000000 -0.057572251
  length of vectors
     6.864726248 17.168072969 17.675879147     0.151192529  0.059447862  0.057572256

VASP's OUTCAR for polymorph F1, relaxed in r2SCAN+rVV10
  FREE ENERGIE OF THE ION-ELECTRON SYSTEM (eV)
  ---------------------------------------------------
  free  energy   TOTEN  =      -961.08749685 eV
  energy  without entropy=     -961.08749685  energy(sigma->0) =     -961.08749685
  in kB      -0.03978     0.08085     0.00970     0.00000     0.00000    -0.02304
  external pressure =        0.02 kB  Pullay stress =        0.00 kB
 VOLUME and BASIS-vectors are now :
 -----------------------------------------------------------------------------
  energy-cutoff  :      600.00
  volume of cell :     1951.56
      direct lattice vectors                 reciprocal lattice vectors
    -6.824166512  0.000000000 -0.000391333    -0.146536450 -0.030190793 -0.027757727
    -3.412083256 16.561340360 -0.000195666     0.000000000  0.060381586 -0.000000000
     3.270928474 -0.000000000-17.267632911     0.000003321  0.000000000 -0.057911188
  length of vectors
     6.824166523 16.909178180 17.574701120     0.152167364  0.060381586  0.057911188

VASP's OUTCAR for polymorph S542, relaxed in r2SCAN+D3(BJ)
  FREE ENERGIE OF THE ION-ELECTRON SYSTEM (eV)
  ---------------------------------------------------
  free  energy   TOTEN  =      -979.82261990 eV
  energy  without entropy=     -979.82261990  energy(sigma->0) =     -979.82261990
 Edisp (eV)   -5.99710
  in kB       0.28508     0.44572     0.40027     0.00349    -0.01302     0.00387
  external pressure =        0.38 kB  Pullay stress =        0.00 kB
 VOLUME and BASIS-vectors are now :
 -----------------------------------------------------------------------------
  energy-cutoff  :      600.00
  volume of cell :     2051.17
      direct lattice vectors                 reciprocal lattice vectors
     6.895747628  0.006381158  0.004377109     0.145050495 -0.025260893 -0.016085872
     2.750402963 15.804945201 -0.018632866    -0.000057975  0.063280343 -0.000917972
     2.135486441  0.275030491 18.824335047    -0.000033785  0.000068510  0.053125558
  length of vectors
     6.895751969 16.042485981 18.947071913     0.148109804  0.063287027  0.053125613

VASP's OUTCAR for polymorph S542, relaxed in r2SCAN+D4
  FREE ENERGIE OF THE ION-ELECTRON SYSTEM (eV)
  ---------------------------------------------------
  free  energy   TOTEN  =      -978.49640767 eV
  energy  without entropy=     -978.49640767  energy(sigma->0) =     -978.49640767
  Edisp (eV):   -4.55010
  in kB      -0.48653    -0.23999    -0.32740     0.03321    -0.01312    -0.01674
  external pressure =       -0.35 kB  Pullay stress =        0.00 kB
 VOLUME and BASIS-vectors are now :
 -----------------------------------------------------------------------------
  energy-cutoff  :      600.00
  volume of cell :     2096.83
      direct lattice vectors                 reciprocal lattice vectors
     6.931544989  0.006977945  0.007312121     0.144310104 -0.025024259 -0.016050208
     2.765970376 15.966593159 -0.024590446    -0.000062126  0.062640169 -0.000884574
     2.154542455  0.269757331 18.951266738    -0.000055761  0.000090935  0.052771966
  length of vectors
     6.931552358 16.204422048 19.075254472     0.147340520  0.062646445  0.052772074

VASP's OUTCAR for polymorph S542, relaxed in r2SCAN+rVV10
  FREE ENERGIE OF THE ION-ELECTRON SYSTEM (eV)
  ---------------------------------------------------
  free  energy   TOTEN  =      -960.63266717 eV
  energy  without entropy=     -960.63266717  energy(sigma->0) =     -960.63266717
  in kB      -0.17057     0.07666     0.00314     0.02863    -0.01382    -0.01433
  external pressure =       -0.03 kB  Pullay stress =        0.00 kB
 VOLUME and BASIS-vectors are now :
 -----------------------------------------------------------------------------
  energy-cutoff  :      600.00
  volume of cell :     2036.39
      direct lattice vectors                 reciprocal lattice vectors
     6.884684496  0.005320315 -0.001416899     0.145266206 -0.025307219 -0.015985078
     2.743586959 15.754519821 -0.009547787    -0.000049256  0.063481841 -0.000965921
     2.116225805  0.287340055 18.776531567     0.000010937  0.000030371  0.053256275
  length of vectors
     6.884686698 15.991630791 18.897595447     0.148318065  0.063489208  0.053256285

VASP's OUTCAR for polymorph F3, relaxed in r2SCAN+D3(BJ)
  FREE ENERGIE OF THE ION-ELECTRON SYSTEM (eV)
  ---------------------------------------------------
  free  energy   TOTEN  =      -489.84829336 eV
  energy  without entropy=     -489.84829336  energy(sigma->0) =     -489.84829336
 Edisp (eV)   -3.05087
  in kB      -0.51823    -0.39064    -0.71712    -0.07926     0.06128     0.00646
  external pressure =       -0.54 kB  Pullay stress =        0.00 kB
 VOLUME and BASIS-vectors are now :
 -----------------------------------------------------------------------------
  energy-cutoff  :      600.00
  volume of cell :     1006.61
      direct lattice vectors                 reciprocal lattice vectors
     8.599164568  0.026275304  0.091588470     0.116359311 -0.011614254 -0.003141203
     0.996531739  9.969617687  0.052871002    -0.000219911  0.100369937 -0.008147271
     0.412617787  0.954975895 11.753644797    -0.000905723 -0.000360988  0.085141117
  length of vectors
     8.599692442 10.019438491 11.799593146     0.116979688  0.100700301  0.085146700

VASP's OUTCAR for polymorph F3, relaxed in r2SCAN+D4
  FREE ENERGIE OF THE ION-ELECTRON SYSTEM (eV)
  ---------------------------------------------------
  free  energy   TOTEN  =      -489.18160875 eV
  energy  without entropy=     -489.18160875  energy(sigma->0) =     -489.18160875
  Edisp (eV):   -2.30008
  in kB      -0.07653    -0.05911     0.00121     0.00130    -0.00228     0.02495
  external pressure =       -0.04 kB  Pullay stress =        0.00 kB
 VOLUME and BASIS-vectors are now :
 -----------------------------------------------------------------------------
  energy-cutoff  :      600.00
  volume of cell :     1034.47
      direct lattice vectors                 reciprocal lattice vectors
     8.563808441  0.013314529  0.179267881     0.116881103 -0.011182857 -0.004454112
     0.982549496 10.205244982  0.161125395     0.000048579  0.098135869 -0.009609394
     0.563340252  1.161648636 11.866176065    -0.001766437 -0.001163598  0.084470919
  length of vectors
     8.565694909 10.253701286 11.936201833     0.117499309  0.098605231  0.084497399

VASP's OUTCAR for polymorph F3, relaxed in r2SCAN+rVV10
  FREE ENERGIE OF THE ION-ELECTRON SYSTEM (eV)
  ---------------------------------------------------
  free  energy   TOTEN  =      -480.29136044 eV
  energy  without entropy=     -480.29136044  energy(sigma->0) =     -480.29136044
  in kB      -0.18836    -0.23240    -0.18009     0.01378     0.01959     0.08603
  external pressure =       -0.20 kB  Pullay stress =        0.00 kB
 VOLUME and BASIS-vectors are now :
 -----------------------------------------------------------------------------
  energy-cutoff  :      600.00
  volume of cell :      993.32
      direct lattice vectors                 reciprocal lattice vectors
     8.597931969  0.017876091  0.045860850     0.116345435 -0.011695339 -0.002639857
     0.994435216  9.887197940  0.024191877    -0.000169169  0.101176799 -0.007722038
     0.355016376  0.892865350 11.690851478    -0.000456050 -0.000163487  0.085563304
  length of vectors
     8.598072860  9.937110735 11.730270818     0.116961575  0.101471194  0.085564675

VASP's OUTCAR for polymorph S620, relaxed in r2SCAN+D3(BJ)
  FREE ENERGIE OF THE ION-ELECTRON SYSTEM (eV)
  ---------------------------------------------------
  free  energy   TOTEN  =      -979.69131526 eV
  energy  without entropy=     -979.69131526  energy(sigma->0) =     -979.69131526
 Edisp (eV)   -6.01339
  in kB      -0.18650    -0.03323     0.04495     0.00567    -0.02338    -0.00945
  external pressure =       -0.06 kB  Pullay stress =        0.00 kB
 VOLUME and BASIS-vectors are now :
 -----------------------------------------------------------------------------
  energy-cutoff  :      600.00
  volume of cell :     2047.06
      direct lattice vectors                 reciprocal lattice vectors
     6.894996334  0.000782313  0.006208480     0.145052369 -0.008425076 -0.020772109
     0.897820504 15.443737940  0.005600137    -0.000006984  0.064751716 -0.000403340
     2.760313427  0.120061207 19.226670033    -0.000046837 -0.000016140  0.052017912
  length of vectors
     6.894999173 15.469814303 19.424175285     0.146774154  0.064752972  0.052017935

VASP's OUTCAR for polymorph S620, relaxed in r2SCAN+D4
  FREE ENERGIE OF THE ION-ELECTRON SYSTEM (eV)
  ---------------------------------------------------
  free  energy   TOTEN  =      -978.35274885 eV
  energy  without entropy=     -978.35274885  energy(sigma->0) =     -978.35274885
  Edisp (eV):   -4.59193
  in kB      -0.31258    -0.10201    -0.07429     0.03639    -0.02223    -0.01393
  external pressure =       -0.16 kB  Pullay stress =        0.00 kB
 VOLUME and BASIS-vectors are now :
 -----------------------------------------------------------------------------
  energy-cutoff  :      600.00
  volume of cell :     2079.15
      direct lattice vectors                 reciprocal lattice vectors
     6.919684287  0.007672803  0.005610652     0.144541444 -0.008499084 -0.020665259
     0.916424183 15.561862844  0.009663376    -0.000070919  0.064264095 -0.000418528
     2.768584416  0.128824743 19.311652508    -0.000041958 -0.000029688  0.051788421
  length of vectors
     6.919690815 15.588826186 19.509525316     0.146258389  0.064265497  0.051788446

VASP's OUTCAR for polymorph S620, relaxed in r2SCAN+rVV10
  FREE ENERGIE OF THE ION-ELECTRON SYSTEM (eV)
  ---------------------------------------------------
  free  energy   TOTEN  =      -960.49713387 eV
  energy  without entropy=     -960.49713387  energy(sigma->0) =     -960.49713387
  in kB      -0.30456    -0.21100    -0.07620    -0.03255    -0.00428    -0.02659
  external pressure =       -0.20 kB  Pullay stress =        0.00 kB
 VOLUME and BASIS-vectors are now :
 -----------------------------------------------------------------------------
  energy-cutoff  :      600.00
  volume of cell :     2027.57
      direct lattice vectors                 reciprocal lattice vectors
     6.882613390 -0.007991169  0.018101264     0.145337096 -0.008629969 -0.020330398
     0.912336591 15.376650251 -0.005098811     0.000076597  0.065028987 -0.000416088
     2.687854160  0.119455447 19.164112258    -0.000137256  0.000025453  0.052199960
  length of vectors
     6.882641832 15.403692966 19.352054884     0.147005690  0.065030364  0.052200146

VASP's OUTCAR for polymorph S639, relaxed in r2SCAN+D3(BJ)
  FREE ENERGIE OF THE ION-ELECTRON SYSTEM (eV)
  ---------------------------------------------------
  free  energy   TOTEN  =      -979.12305266 eV
  energy  without entropy=     -979.12305266  energy(sigma->0) =     -979.12305266
 Edisp (eV)   -6.12858
  in kB      -0.12032    -0.07478    -0.07481     0.03798     0.01022    -0.01693
  external pressure =       -0.09 kB  Pullay stress =        0.00 kB
 VOLUME and BASIS-vectors are now :
 -----------------------------------------------------------------------------
  energy-cutoff  :      600.00
  volume of cell :     2015.92
      direct lattice vectors                 reciprocal lattice vectors
    11.062940107 -0.000393020 -0.012533063     0.090405435  0.035205712  0.010857222
    -4.163896137 10.690963021  0.005146580     0.000019622  0.093537660  0.014387390
    -1.026187479 -2.621679190 17.045889939     0.000066465 -0.000002356  0.058668807
  length of vectors
    11.062947214 11.473218722 17.276823386     0.097624096  0.094637684  0.058668845

VASP's OUTCAR for polymorph S639, relaxed in r2SCAN+D4
  FREE ENERGIE OF THE ION-ELECTRON SYSTEM (eV)
  ---------------------------------------------------
  free  energy   TOTEN  =      -977.76047527 eV
  energy  without entropy=     -977.76047527  energy(sigma->0) =     -977.76047527
  Edisp (eV):   -4.68153
  in kB      -0.24307    -0.25057    -0.27097     0.01902     0.03999    -0.03063
  external pressure =       -0.25 kB  Pullay stress =        0.00 kB
 VOLUME and BASIS-vectors are now :
 -----------------------------------------------------------------------------
  energy-cutoff  :      600.00
  volume of cell :     2046.99
      direct lattice vectors                 reciprocal lattice vectors
    11.152946202 -0.009574096 -0.025992453     0.089718069  0.035122596  0.010946738
    -4.206639510 10.743308078  0.007190083     0.000113438  0.093115996  0.014376085
    -1.052954737 -2.637658380 17.092806085     0.000136384  0.000014241  0.058514744
  length of vectors
    11.152980599 11.537527296 17.327145618     0.096967829  0.094219283  0.058514904

VASP's OUTCAR for polymorph S639, relaxed in r2SCAN+rVV10
  FREE ENERGIE OF THE ION-ELECTRON SYSTEM (eV)
  ---------------------------------------------------
  free  energy   TOTEN  =      -959.91598288 eV
  energy  without entropy=     -959.91598288  energy(sigma->0) =     -959.91598288
  in kB      -0.33204    -0.33987    -0.31578     0.00259    -0.02674     0.00820
  external pressure =       -0.33 kB  Pullay stress =        0.00 kB
 VOLUME and BASIS-vectors are now :
 -----------------------------------------------------------------------------
  energy-cutoff  :      600.00
  volume of cell :     1998.58
      direct lattice vectors                 reciprocal lattice vectors
    11.029699907 -0.004918532 -0.039424009     0.090717186  0.035297955  0.010392804
    -4.146324157 10.657589594 -0.004643162     0.000092808  0.093872163  0.014253393
    -0.944286990 -2.582289359 17.012982514     0.000210243  0.000107415  0.058806615
  length of vectors
    11.029771461 11.435744031 17.233730597     0.097895678  0.094948148  0.058807089

VASP's OUTCAR for polymorph S612, relaxed in r2SCAN+D3(BJ)
  FREE ENERGIE OF THE ION-ELECTRON SYSTEM (eV)
  ---------------------------------------------------
  free  energy   TOTEN  =      -489.63296388 eV
  energy  without entropy=     -489.63296388  energy(sigma->0) =     -489.63296388
 Edisp (eV)   -3.10632
  in kB      -0.12648    -0.13265    -0.12687     0.01041     0.01223     0.02882
  external pressure =       -0.13 kB  Pullay stress =        0.00 kB
 VOLUME and BASIS-vectors are now :
 -----------------------------------------------------------------------------
  energy-cutoff  :      600.00
  volume of cell :      991.20
      direct lattice vectors                 reciprocal lattice vectors
     8.745545458  0.000245191 -0.004072321     0.114349103  0.013105364  0.011907800
    -1.223014634 10.662175142  0.009988230     0.000004319  0.093776010  0.014921148
    -0.913009177 -1.691147005 10.628737238     0.000043808 -0.000083104  0.094075094
  length of vectors
     8.745546410 10.732094079 10.801093427     0.115711986  0.094955678  0.094075141

VASP's OUTCAR for polymorph S612, relaxed in r2SCAN+D4
  FREE ENERGIE OF THE ION-ELECTRON SYSTEM (eV)
  ---------------------------------------------------
  free  energy   TOTEN  =      -488.93462340 eV
  energy  without entropy=     -488.93462340  energy(sigma->0) =     -488.93462340
  Edisp (eV):   -2.37120
  in kB      -0.17817    -0.17429    -0.16749    -0.01263     0.01892     0.00115
  external pressure =       -0.17 kB  Pullay stress =        0.00 kB
 VOLUME and BASIS-vectors are now :
 -----------------------------------------------------------------------------
  energy-cutoff  :      600.00
  volume of cell :     1004.52
      direct lattice vectors                 reciprocal lattice vectors
     8.768717139 -0.001549841 -0.018252305     0.114069082  0.013041288  0.012014877
    -1.228438703 10.722035391  0.024779659     0.000047148  0.093237225  0.014733557
    -0.932287579 -1.687676797 10.682977740     0.000194782 -0.000193986  0.093593213
  length of vectors
     8.768736272 10.792206383 10.855571220     0.115439109  0.094394174  0.093593616

VASP's OUTCAR for polymorph S612, relaxed in r2SCAN+rVV10
  FREE ENERGIE OF THE ION-ELECTRON SYSTEM (eV)
  ---------------------------------------------------
  free  energy   TOTEN  =      -480.08004480 eV
  energy  without entropy=     -480.08004480  energy(sigma->0) =     -480.08004480
  in kB      -0.21323    -0.21608    -0.28708    -0.00175    -0.02103     0.01987
  external pressure =       -0.24 kB  Pullay stress =        0.00 kB
 VOLUME and BASIS-vectors are now :
 -----------------------------------------------------------------------------
  energy-cutoff  :      600.00
  volume of cell :      983.55
      direct lattice vectors                 reciprocal lattice vectors
     8.732819984  0.019832205 -0.003734113     0.114485177  0.013406933  0.011871875
    -1.245640244 10.616764086  0.022667380    -0.000207263  0.094133814  0.015234846
    -0.898264929 -1.717885632 10.602335280     0.000040764 -0.000196533  0.094290453
  length of vectors
     8.732843301 10.689612392 10.778103929     0.115877276  0.095358892  0.094290667

VASP's OUTCAR for polymorph S619, relaxed in r2SCAN+D3(BJ)
  FREE ENERGIE OF THE ION-ELECTRON SYSTEM (eV)
  ---------------------------------------------------
  free  energy   TOTEN  =      -979.26055859 eV
  energy  without entropy=     -979.26055859  energy(sigma->0) =     -979.26055859
 Edisp (eV)   -6.27789
  in kB      -0.23967    -0.08932    -0.11293    -0.02394    -0.03494    -0.07229
  external pressure =       -0.15 kB  Pullay stress =        0.00 kB
 VOLUME and BASIS-vectors are now :
 -----------------------------------------------------------------------------
  energy-cutoff  :      600.00
  volume of cell :     1964.69
      direct lattice vectors                 reciprocal lattice vectors
    10.642497556 -0.016001956 -0.003192710     0.093931434 -0.020329577 -0.003015232
     2.751432353 12.711433500  0.009260062     0.000112873  0.078658005 -0.017987029
     1.184392741  3.318760960 14.520507822     0.000020581 -0.000054632  0.068878923
  length of vectors
    10.642510065 13.005806679 14.941957967     0.096153511  0.080688461  0.068878947

VASP's OUTCAR for polymorph S619, relaxed in r2SCAN+D4
  FREE ENERGIE OF THE ION-ELECTRON SYSTEM (eV)
  ---------------------------------------------------
  free  energy   TOTEN  =      -977.84979712 eV
  energy  without entropy=     -977.84979712  energy(sigma->0) =     -977.84979712
  Edisp (eV):   -4.79350
  in kB      -0.26089    -0.15750    -0.19234    -0.05084    -0.02153    -0.08129
  external pressure =       -0.20 kB  Pullay stress =        0.00 kB
 VOLUME and BASIS-vectors are now :
 -----------------------------------------------------------------------------
  energy-cutoff  :      600.00
  volume of cell :     1989.94
      direct lattice vectors                 reciprocal lattice vectors
    10.702370229 -0.033018584 -0.010760411     0.093372263 -0.020111484 -0.002919864
     2.746638594 12.749208127  0.018621444     0.000223837  0.078414293 -0.017986945
     1.175462987  3.340764666 14.578730223     0.000068631 -0.000115003  0.068613899
  length of vectors
    10.702426572 13.041728344 15.002726309     0.095558238  0.080451113  0.068614030

VASP's OUTCAR for polymorph S619, relaxed in r2SCAN+rVV10
  FREE ENERGIE OF THE ION-ELECTRON SYSTEM (eV)
  ---------------------------------------------------
  free  energy   TOTEN  =      -960.17953751 eV
  energy  without entropy=     -960.17953751  energy(sigma->0) =     -960.17953751
  in kB      -0.00743     0.21398     0.17326     0.01897    -0.01180    -0.06669
  external pressure =        0.13 kB  Pullay stress =        0.00 kB
 VOLUME and BASIS-vectors are now :
 -----------------------------------------------------------------------------
  energy-cutoff  :      600.00
  volume of cell :     1945.77
      direct lattice vectors                 reciprocal lattice vectors
    10.593360472 -0.027992483  0.041252117     0.094354686 -0.020757542 -0.002769795
     2.791164971 12.680280599  0.053448818     0.000277394  0.078876200 -0.017710547
     1.140410735  3.250023933 14.492262023    -0.000269603 -0.000231817  0.069075543
  length of vectors
    10.593477777 12.983950660 14.895934034     0.096650681  0.080840555  0.069076458

VASP's OUTCAR for polymorph S628, relaxed in r2SCAN+D3(BJ)
  FREE ENERGIE OF THE ION-ELECTRON SYSTEM (eV)
  ---------------------------------------------------
  free  energy   TOTEN  =      -489.67449003 eV
  energy  without entropy=     -489.67449003  energy(sigma->0) =     -489.67449003
 Edisp (eV)   -3.10556
  in kB      -0.13432    -0.11617    -0.12371    -0.00179     0.01384     0.01511
  external pressure =       -0.12 kB  Pullay stress =        0.00 kB
 VOLUME and BASIS-vectors are now :
 -----------------------------------------------------------------------------
  energy-cutoff  :      600.00
  volume of cell :      993.24
      direct lattice vectors                 reciprocal lattice vectors
     8.589323712  0.003713992 -0.002939344     0.116425690  0.011386585  0.020490269
    -1.056840515 10.778248846  0.015418800    -0.000033399  0.092748145  0.019593699
    -1.665985702 -2.266462259 10.725618191     0.000031954 -0.000130211  0.093212167
  length of vectors
     8.589325018 10.829949114 11.088338248     0.118762143  0.094795214  0.093212264

VASP's OUTCAR for polymorph S628, relaxed in r2SCAN+D4
  FREE ENERGIE OF THE ION-ELECTRON SYSTEM (eV)
  ---------------------------------------------------
  free  energy   TOTEN  =      -488.97727980 eV
  energy  without entropy=     -488.97727980  energy(sigma->0) =     -488.97727980
  Edisp (eV):   -2.37495
  in kB      -0.18257    -0.15495    -0.14303     0.00135     0.04239     0.02279
  external pressure =       -0.16 kB  Pullay stress =        0.00 kB
 VOLUME and BASIS-vectors are now :
 -----------------------------------------------------------------------------
  energy-cutoff  :      600.00
  volume of cell :     1005.42
      direct lattice vectors                 reciprocal lattice vectors
     8.611638413  0.005017100 -0.009808143     0.116138654  0.011277055  0.020459446
    -1.057966613 10.828278261  0.037133182    -0.000031759  0.092281430  0.019319518
    -1.679211349 -2.256556362 10.775886017     0.000105818 -0.000307733  0.092751842
  length of vectors
     8.611645460 10.879902680 11.136943783     0.118464964  0.094282062  0.092752413

VASP's OUTCAR for polymorph S628, relaxed in r2SCAN+rVV10
  FREE ENERGIE OF THE ION-ELECTRON SYSTEM (eV)
  ---------------------------------------------------
  free  energy   TOTEN  =      -480.12726632 eV
  energy  without entropy=     -480.12726632  energy(sigma->0) =     -480.12726632
  in kB      -0.12063    -0.15108    -0.11088    -0.00564    -0.02275    -0.00265
  external pressure =       -0.13 kB  Pullay stress =        0.00 kB
 VOLUME and BASIS-vectors are now :
 -----------------------------------------------------------------------------
  energy-cutoff  :      600.00
  volume of cell :      985.70
      direct lattice vectors                 reciprocal lattice vectors
     8.578861068  0.016993440 -0.024455947     0.116599918  0.011734268  0.020195621
    -1.081471882 10.739464459  0.003950064    -0.000127991  0.093094345  0.019789682
    -1.624316754 -2.277027345 10.701054745     0.000266522 -0.000007547  0.093487582
  length of vectors
     8.578912757 10.793780334 11.060552929     0.118916345  0.095174603  0.093487962

VASP's OUTCAR for ErBr3, relaxed in r2SCAN+D3(BJ)
  FREE ENERGIE OF THE ION-ELECTRON SYSTEM (eV)
  ---------------------------------------------------
  free  energy   TOTEN  =      -165.47283098 eV
  energy  without entropy=     -165.47283098  energy(sigma->0) =     -165.47283098
 Edisp (eV)   -0.89223
  in kB      -0.08591    -0.09423    -0.07835     0.00000     0.00000     0.00204
  external pressure =       -0.09 kB  Pullay stress =        0.00 kB
 VOLUME and BASIS-vectors are now :
 -----------------------------------------------------------------------------
  energy-cutoff  :      600.00
  volume of cell :      271.52
      direct lattice vectors                 reciprocal lattice vectors
    -2.324809699 -0.000000000  6.398462958    -0.000049598  0.000000000  0.156269514
     3.503920545 -6.054728067  0.001112098     0.142680846 -0.082580092  0.051841484
     3.503920545  6.054728067  0.001112098     0.142680846  0.082580092  0.051841484
  length of vectors
     6.807721231  6.995512304  6.995512304     0.156269521  0.172814452  0.172814452

VASP's OUTCAR for ErBr3, relaxed in r2SCAN+D4
  FREE ENERGIE OF THE ION-ELECTRON SYSTEM (eV)
  ---------------------------------------------------
  free  energy   TOTEN  =      -165.22055581 eV
  energy  without entropy=     -165.22055581  energy(sigma->0) =     -165.22055581
  Edisp (eV):   -0.62720
  in kB       0.01271     0.01446     0.15675     0.00000     0.00000     0.01861
  external pressure =        0.06 kB  Pullay stress =        0.00 kB
 VOLUME and BASIS-vectors are now :
 -----------------------------------------------------------------------------
  energy-cutoff  :      600.00
  volume of cell :      275.99
      direct lattice vectors                 reciprocal lattice vectors
    -2.330891593 -0.000000000  6.454056445    -0.000117676  0.000000000  0.154898817
     3.517356007 -6.077115104  0.002672127     0.142113239 -0.082275881  0.051324397
     3.517356007  6.077115104  0.002672127     0.142113239  0.082275881  0.051324397
  length of vectors
     6.862062388  7.021618646  7.021618646     0.154898862  0.172045596  0.172045596

VASP's OUTCAR for ErBr3, relaxed in r2SCAN+rVV10
  FREE ENERGIE OF THE ION-ELECTRON SYSTEM (eV)
  ---------------------------------------------------
  free  energy   TOTEN  =      -162.73144526 eV
  energy  without entropy=     -162.73144526  energy(sigma->0) =     -162.73144526
  in kB      -0.06702    -0.07278    -0.05051     0.00000     0.00000     0.00008
  external pressure =       -0.06 kB  Pullay stress =        0.00 kB
 VOLUME and BASIS-vectors are now :
 -----------------------------------------------------------------------------
  energy-cutoff  :      600.00
  volume of cell :      268.67
      direct lattice vectors                 reciprocal lattice vectors
    -2.319115142 -0.000000000  6.361377837    -0.000048001  0.000000000  0.157181149
     3.495222683 -6.041181782  0.001067388     0.143036477 -0.082765263  0.052145631
     3.495222683  6.041181782  0.001067388     0.143036477  0.082765263  0.052145631
  length of vectors
     6.770924828  6.979431214  6.979431214     0.157181157  0.173287880  0.173287880

VASP's OUTCAR for K2ErBr5, relaxed in r2SCAN+D3(BJ)
  FREE ENERGIE OF THE ION-ELECTRON SYSTEM (eV)
  ---------------------------------------------------
  free  energy   TOTEN  =      -539.44173339 eV
  energy  without entropy=     -539.44173339  energy(sigma->0) =     -539.44173339
 Edisp (eV)   -3.88098
  in kB      -0.26507     0.00077    -0.01954     0.00000     0.00000     0.00000
  external pressure =       -0.09 kB  Pullay stress =        0.00 kB
 VOLUME and BASIS-vectors are now :
 -----------------------------------------------------------------------------
  energy-cutoff  :      600.00
  volume of cell :      963.41
      direct lattice vectors                 reciprocal lattice vectors
     0.000000000  0.000000000 -8.283817529     0.000000000  0.000000000 -0.120717290
     0.000000000 -8.912939965  0.000000000     0.000000000 -0.112196425  0.000000000
   -13.048494846  0.000000000  0.000000000    -0.076637192  0.000000000  0.000000000
  length of vectors
     8.283817529  8.912939965 13.048494846     0.120717290  0.112196425  0.076637192

VASP's OUTCAR for K2ErBr5, relaxed in r2SCAN+D4
  FREE ENERGIE OF THE ION-ELECTRON SYSTEM (eV)
  ---------------------------------------------------
  free  energy   TOTEN  =      -537.83751889 eV
  energy  without entropy=     -537.83751889  energy(sigma->0) =     -537.83751889
  Edisp (eV):   -2.23337
  in kB      -0.44801    -0.17378    -0.17643     0.00000     0.00000     0.00000
  external pressure =       -0.27 kB  Pullay stress =        0.00 kB
 VOLUME and BASIS-vectors are now :
 -----------------------------------------------------------------------------
  energy-cutoff  :      600.00
  volume of cell :      977.41
      direct lattice vectors                 reciprocal lattice vectors
     0.000000000  0.000000000 -8.333682479     0.000000000  0.000000000 -0.119994973
     0.000000000 -8.935896149  0.000000000     0.000000000 -0.111908194  0.000000000
   -13.125069158  0.000000000  0.000000000    -0.076190075  0.000000000  0.000000000
  length of vectors
     8.333682479  8.935896149 13.125069158     0.119994973  0.111908194  0.076190075

VASP's OUTCAR for K2ErBr5, relaxed in r2SCAN+rVV10
  FREE ENERGIE OF THE ION-ELECTRON SYSTEM (eV)
  ---------------------------------------------------
  free  energy   TOTEN  =      -528.38482204 eV
  energy  without entropy=     -528.38482204  energy(sigma->0) =     -528.38482204
  in kB      -0.33154    -0.05288    -0.09447     0.00000     0.00000     0.00000
  external pressure =       -0.16 kB  Pullay stress =        0.00 kB
 VOLUME and BASIS-vectors are now :
 -----------------------------------------------------------------------------
  energy-cutoff  :      600.00
  volume of cell :      960.58
      direct lattice vectors                 reciprocal lattice vectors
     0.000000000  0.000000000 -8.273306498    -0.000000000 -0.000000000 -0.120870658
     0.000000000 -8.916790409  0.000000000    -0.000000000 -0.112147976 -0.000000000
   -13.021109117  0.000000000  0.000000000    -0.076798373 -0.000000000 -0.000000000
  length of vectors
     8.273306498  8.916790409 13.021109117     0.120870658  0.112147976  0.076798373

VASP's OUTCAR for KEr2Cl7, relaxed in r2SCAN+D3(BJ)
  FREE ENERGIE OF THE ION-ELECTRON SYSTEM (eV)
  ---------------------------------------------------
  free  energy   TOTEN  =      -581.26558760 eV
  energy  without entropy=     -581.26558760  energy(sigma->0) =     -581.26558760
 Edisp (eV)   -4.21219
  in kB      -0.82227    -0.38929    -0.16249     0.00000     0.00000     0.02754
  external pressure =       -0.46 kB  Pullay stress =        0.00 kB
 VOLUME and BASIS-vectors are now :
 -----------------------------------------------------------------------------
  energy-cutoff  :      600.00
  volume of cell :     1058.41
      direct lattice vectors                 reciprocal lattice vectors
     6.788350034  0.000000000 -0.006171011     0.147311934  0.000000000  0.000805965
     0.000000000 12.411352737  0.000000000     0.000000000  0.080571395  0.000000000
    -0.068730964  0.000000000 12.562439774     0.000072364  0.000000000  0.079602768
  length of vectors
     6.788352838 12.411352737 12.562627791     0.147314139  0.080571395  0.079602800

VASP's OUTCAR for KEr2Cl7, relaxed in r2SCAN+D4
  FREE ENERGIE OF THE ION-ELECTRON SYSTEM (eV)
  ---------------------------------------------------
  free  energy   TOTEN  =      -579.93633397 eV
  energy  without entropy=     -579.93633397  energy(sigma->0) =     -579.93633397
  Edisp (eV):   -2.83873
  in kB      -0.53326    -0.12879     0.04107     0.00000     0.00000    -0.00317
  external pressure =       -0.21 kB  Pullay stress =        0.00 kB
 VOLUME and BASIS-vectors are now :
 -----------------------------------------------------------------------------
  energy-cutoff  :      600.00
  volume of cell :     1073.06
      direct lattice vectors                 reciprocal lattice vectors
     6.791382571  0.000000000  0.042505517     0.147224212  0.000000000  0.003388990
     0.000000000 12.391233253  0.000000000     0.000000000  0.080702217  0.000000000
    -0.293480065  0.000000000 12.749335504    -0.000490837  0.000000000  0.078424162
  length of vectors
     6.791515586 12.391233253 12.752712902     0.147263213  0.080702217  0.078425698

VASP's OUTCAR for KEr2Cl7, relaxed in r2SCAN+rVV10
  FREE ENERGIE OF THE ION-ELECTRON SYSTEM (eV)
  ---------------------------------------------------
  free  energy   TOTEN  =      -567.82393957 eV
  energy  without entropy=     -567.82393957  energy(sigma->0) =     -567.82393957
  in kB      -0.78520    -0.34449    -0.11171     0.00000     0.00000     0.09957
  external pressure =       -0.41 kB  Pullay stress =        0.00 kB
 VOLUME and BASIS-vectors are now :
 -----------------------------------------------------------------------------
  energy-cutoff  :      600.00
  volume of cell :     1049.04
      direct lattice vectors                 reciprocal lattice vectors
     6.777598649 -0.000000000  0.014712260     0.147544107 -0.000000000  0.000357666
     0.000000000 12.414413808  0.000000000     0.000000000  0.080551528  0.000000000
    -0.030223515  0.000000000 12.467795165    -0.000174105  0.000000000  0.080206221
  length of vectors
     6.777614617 12.414413808 12.467831797     0.147544540  0.080551528  0.080206410

VASP's OUTCAR for TeBr4, relaxed in r2SCAN+D3(BJ)
  FREE ENERGIE OF THE ION-ELECTRON SYSTEM (eV)
  ---------------------------------------------------
  free  energy   TOTEN  =      -649.01908501 eV
  energy  without entropy=     -649.01908501  energy(sigma->0) =     -649.01908501
 Edisp (eV)   -4.72468
  in kB      -0.13384    -0.13384     2.59607     0.00000    -0.00000     0.00000
  external pressure =        0.78 kB  Pullay stress =        0.00 kB
 VOLUME and BASIS-vectors are now :
 -----------------------------------------------------------------------------
  energy-cutoff  :      600.00
  volume of cell :     1358.17
      direct lattice vectors                 reciprocal lattice vectors
    -0.000000000  0.000000000-10.945191045    -0.063477450 -0.000000000 -0.091364326
     7.876812999 -7.876812999 -5.472595523     0.063477450 -0.063477450 -0.000000000
    -7.876812999 -7.876812999  5.472595523    -0.063477450 -0.063477450 -0.000000000
  length of vectors
    10.945191045 12.411191232 12.411191232     0.111251187  0.089770670  0.089770670

VASP's OUTCAR for TeBr4, relaxed in r2SCAN+D4
  FREE ENERGIE OF THE ION-ELECTRON SYSTEM (eV)
  ---------------------------------------------------
  free  energy   TOTEN  =      -648.29083230 eV
  energy  without entropy=     -648.29083230  energy(sigma->0) =     -648.29083230
  Edisp (eV):   -3.93494
  in kB      -0.03734    -0.03734     2.51943     0.00000    -0.00000     0.00000
  external pressure =        0.81 kB  Pullay stress =        0.00 kB
 VOLUME and BASIS-vectors are now :
 -----------------------------------------------------------------------------
  energy-cutoff  :      600.00
  volume of cell :     1373.19
      direct lattice vectors                 reciprocal lattice vectors
    -0.000000000  0.000000000-10.988055361    -0.063252837 -0.000000000 -0.091007914
     7.904783812 -7.904783812 -5.494027681     0.063252837 -0.063252837 -0.000000000
    -7.904783812 -7.904783812  5.494027681    -0.063252837 -0.063252837 -0.000000000
  length of vectors
    10.988055361 12.456145245 12.456145245     0.110830329  0.089453020  0.089453020

VASP's OUTCAR for K2TeBr6, relaxed in r2SCAN+D3(BJ)
  FREE ENERGIE OF THE ION-ELECTRON SYSTEM (eV)
  ---------------------------------------------------
  free  energy   TOTEN  =      -266.79077136 eV
  energy  without entropy=     -266.79077136  energy(sigma->0) =     -266.79077136
 Edisp (eV)   -2.03386
  in kB      -0.13683    -0.25866    -0.12316     0.00000     0.00000     0.05519
  external pressure =       -0.17 kB  Pullay stress =        0.00 kB
 VOLUME and BASIS-vectors are now :
 -----------------------------------------------------------------------------
  energy-cutoff  :      600.00
  volume of cell :      599.55
      direct lattice vectors                 reciprocal lattice vectors
     7.357243019 -0.000000000  0.004672706     0.135921402  0.000000000 -0.001452775
    -0.000000000  7.767596109  0.000000000     0.000000000  0.128739958  0.000000000
     0.112134274 -0.000000000 10.491262151    -0.000060538 -0.000000000  0.095318063
  length of vectors
     7.357244503  7.767596109 10.491861399     0.135929166  0.128739958  0.095318082

VASP's OUTCAR for K2TeBr6, relaxed in r2SCAN+D4
  FREE ENERGIE OF THE ION-ELECTRON SYSTEM (eV)
  ---------------------------------------------------
  free  energy   TOTEN  =      -266.22942000 eV
  energy  without entropy=     -266.22942000  energy(sigma->0) =     -266.22942000
  Edisp (eV):   -1.45115
  in kB      -0.14508    -0.22858    -0.14286     0.00000     0.00000     0.05675
  external pressure =       -0.17 kB  Pullay stress =        0.00 kB
 VOLUME and BASIS-vectors are now :
 -----------------------------------------------------------------------------
  energy-cutoff  :      600.00
  volume of cell :      606.87
      direct lattice vectors                 reciprocal lattice vectors
     7.390594035  0.000000000  0.003879226     0.135307873  0.000000000 -0.001433488
     0.000000000  7.803652143  0.000000000     0.000000000  0.128145128  0.000000000
     0.111479248  0.000000000 10.522601383    -0.000049882  0.000000000  0.095034063
  length of vectors
     7.390595053  7.803652143 10.523191886     0.135315466  0.128145128  0.095034076

VASP's OUTCAR for K2TeBr6, relaxed in r2SCAN+rVV10
  FREE ENERGIE OF THE ION-ELECTRON SYSTEM (eV)
  ---------------------------------------------------
  free  energy   TOTEN  =      -260.7859617900 eV
  energy  without entropy=     -260.7859617900  energy(sigma->0) =     -260.78596179
  in kB       -0.2284101     -0.0160240     -0.0756040      0.0000000      0.0000000      0.0963606
  external PRESSURE =      -0.1066794 kB  Pullay stress =       0.0000000 kB
 VOLUME and BASIS-vectors are now :
 -----------------------------------------------------------------------------
  energy-cutoff  :      600.00
  volume of cell :      595.65
      direct lattice vectors                 reciprocal lattice vectors
     7.361260304  0.000000000 -0.000135376     0.135846278  0.000000000 -0.001366132
     0.000000000  7.697609681  0.000000000     0.000000000  0.129910458  0.000000000
     0.105712383  0.000000000 10.511892688     0.000001749  0.000000000  0.095130330
  length of vectors
     7.361260306  7.697609681 10.512424220     0.135853147  0.129910458  0.095130330

VASP's OUTCAR for TeBr4 gas, relaxed in r2SCAN+D3(BJ)
  FREE ENERGIE OF THE ION-ELECTRON SYSTEM (eV)
  ---------------------------------------------------
  free  energy   TOTEN  =       -79.77872607 eV
  energy  without entropy=      -79.77872607  energy(sigma->0) =      -79.77872607
 Edisp (eV)   -0.08632
  in kB      -0.01113    -0.00263    -0.00230     0.00613    -0.00136    -0.00530
  external pressure =       -0.01 kB  Pullay stress =        0.00 kB
 VOLUME and BASIS-vectors are now :
 -----------------------------------------------------------------------------
  energy-cutoff  :      600.00
  volume of cell :     3045.08
      direct lattice vectors                 reciprocal lattice vectors
    14.250680000  0.000000000  0.000000000     0.070172090 -0.000000000 -0.000000000
     0.000000000 14.527520000  0.000000000     0.000000000  0.068834873 -0.000000000
     0.000000000  0.000000000 14.708620000     0.000000000 -0.000000000  0.067987343
  length of vectors
    14.250680000 14.527520000 14.708620000     0.070172090  0.068834873  0.067987343

VASP's OUTCAR for TeBr4 gas, relaxed in r2SCAN+D4
  FREE ENERGIE OF THE ION-ELECTRON SYSTEM (eV)
  ---------------------------------------------------
  free  energy   TOTEN  =       -79.76498324 eV
  energy  without entropy=      -79.76498324  energy(sigma->0) =      -79.76498324
  Edisp (eV):   -0.07257
  in kB      -0.01086    -0.00260    -0.00229     0.00614    -0.00146    -0.00533
  external pressure =       -0.01 kB  Pullay stress =        0.00 kB
 VOLUME and BASIS-vectors are now :
 -----------------------------------------------------------------------------
  energy-cutoff  :      600.00
  volume of cell :     3045.08
      direct lattice vectors                 reciprocal lattice vectors
    14.250680000  0.000000000  0.000000000     0.070172090 -0.000000000 -0.000000000
     0.000000000 14.527520000  0.000000000     0.000000000  0.068834873 -0.000000000
     0.000000000  0.000000000 14.708620000     0.000000000 -0.000000000  0.067987343
  length of vectors
    14.250680000 14.527520000 14.708620000     0.070172090  0.068834873  0.067987343

VASP's OUTCAR for TeBr4 gas, relaxed in r2SCAN+rVV10
  FREE ENERGIE OF THE ION-ELECTRON SYSTEM (eV)
  ---------------------------------------------------
  free  energy   TOTEN  =       -78.1546833815 eV
  energy  without entropy=      -78.1546833815  energy(sigma->0) =      -78.15468338
  in kB       -0.0016772     -0.0242642     -0.0285577     -0.0064395     -0.0135908      0.0025261
  external PRESSURE =      -0.0181664 kB  Pullay stress =       0.0000000 kB
 VOLUME and BASIS-vectors are now :
 -----------------------------------------------------------------------------
  energy-cutoff  :      600.00
  volume of cell :     3045.08
      direct lattice vectors                 reciprocal lattice vectors
    14.250680000  0.000000000  0.000000000     0.070172090 -0.000000000 -0.000000000
     0.000000000 14.527520000 -0.000000000     0.000000000  0.068834873 -0.000000000
     0.000000000  0.000000000 14.708620000     0.000000000  0.000000000  0.067987343
  length of vectors
    14.250680000 14.527520000 14.708620000     0.070172090  0.068834873  0.067987343
